# Thermoelectric transport: Ba2Ge3Br16, polymorph S7

The nominal charges in Ba2Ge3Br16 are Ba +2, Ge +4 and Br -1.

Seebeck coefficient from the bands alone at 300 K, by net doping, for S7 with a gap of 4.86 eV, in μV/K (VASP, r²SCAN without spin–orbit coupling; BoltzTraP2; ± is the largest change with a tenth of the k-points left out)
| State | Carriers | 10¹⁸ per cm³ | 10¹⁹ | 10²⁰ | 10¹⁹, with the rate following the density of states |
| --- | --- | --- | --- | --- | --- |
| S7 | holes (too heavy for band transport) | +676 | +478 ± 1 | +278 | +487 |
| S7 | electrons (too heavy for band transport) | −544 | −347 ± 1 | −161 | −275 |

No power factor or zT
Neither is given for holes and electrons, since their scattering wasn't calculated.
